# A shear to the peak of the stress for S1: CeCr2AgO8

Its self-consistent runs, the preliminary ones and those for corrections included. Energies and band edges depend on the cutoff and k-points, and different programs and functionals share no zero
| Program | Functional | Cutoff (eV) | Cell | Å³/atom | k-points | Energy (eV) | Pressure (GPa) | Largest force (eV/Å) |
| --- | --- | --- | --- | --- | --- | --- | --- | --- |
| Our DFT code | r2scan+rvv10 (spin) | 500 | Ag2Ce2Cr4O16 | 13.186 | 18 | −51008.72774 | −0.346 | 0.1772 |
| Our DFT code | r2scan+rvv10 (spin) | 500 | Ag2Ce2Cr4O16 | 13.077 | 61 | −51008.76591 | 0.008 | 0.0060 |
| Our DFT code | r2scan+rvv10 (spin) | 500 | Ag2Ce2Cr4O16 | 13.077 | 146 | −51008.76589 | 0.008 | 0.0057 |
| Our DFT code | r2scan+rvv10 (spin) | 500 | Ag2Ce2Cr4O16 | 13.077 | 114 | −51008.76235 | −0.001 | 0.0021 |
| Our DFT code | r2scan+rvv10 (spin) | 500 | Ag2Ce2Cr4O16 | 13.208 | 114 | −51008.75126 | −0.696 | 0.0008 |
| Our DFT code | r2scan+rvv10 (spin) | 500 | Ag2Ce2Cr4O16 | 13.208 | 114 | −51008.75173 | −0.672 | 0.0010 |
| Our DFT code | r2scan+rvv10 (spin) | 500 | Ag2Ce2Cr4O16 | 13.208 | 114 | −51008.75494 | −0.682 | 0.0008 |
| Our DFT code | r2scan+rvv10 (spin) | 500 | Ag2Ce2Cr4O16 | 13.077 | 114 | −51008.75919 | 0.113 | 0.0020 |
| Our DFT code | r2scan+rvv10 (spin) | 500 | Ag2Ce2Cr4O16 | 13.077 | 114 | −51008.75962 | −0.049 | 0.0016 |
| Our DFT code | r2scan+rvv10 (spin) | 500 | Ag2Ce2Cr4O16 | 13.072 | 114 | −51008.76291 | −0.001 | 0.0013 |
| Our DFT code | r2scan+rvv10 (spin) | 500 | Ag2Ce2Cr4O16 | 13.072 | 114 | −51008.76291 | −0.001 | 0.0011 |
| Our DFT code | r2scan+rvv10 (spin) | 500 | Ag2Ce2Cr4O16 | 13.054 | 114 | −51008.71841 | 0.003 | 0.0015 |
| Our DFT code | r2scan+rvv10 (spin) | 500 | Ag2Ce2Cr4O16 | 13.049 | 61 | −51008.71854 | −0.002 | 0.0018 |
| Our DFT code | r2scan+rvv10 (spin) | 500 | Ag2Ce2Cr4O16 | 13.050 | 61 | −51008.71855 | 0.000 | 0.0014 |
| Our DFT code | r2scan+rvv10 (spin) | 500 | Ag2Ce2Cr4O16 | 13.018 | 61 | −51008.58374 | 0.063 | 0.0021 |
| Our DFT code | r2scan+rvv10 (spin) | 500 | Ag2Ce2Cr4O16 | 13.014 | 61 | −51008.58566 | 0.012 | 0.0009 |
| Our DFT code | r2scan+rvv10 (spin) | 500 | Ag2Ce2Cr4O16 | 13.013 | 61 | −51008.58561 | −0.002 | 0.0003 |
| Our DFT code | r2scan+rvv10 (spin) | 500 | Ag2Ce2Cr4O16 | 12.971 | 61 | −51008.43178 | −0.121 | 0.0012 |
| Our DFT code | r2scan+rvv10 (spin) | 500 | Ag2Ce2Cr4O16 | 12.884 | 61 | −51008.44604 | 0.243 | 0.0024 |
| Our DFT code | r2scan+rvv10 (spin) | 500 | Ag2Ce2Cr4O16 | 12.930 | 61 | −51008.44970 | −0.009 | 0.0014 |
| Our DFT code | r2scan+rvv10 (spin) | 500 | Ag2Ce2Cr4O16 | 12.928 | 61 | −51008.44979 | −0.003 | 0.0010 |
| Our DFT code | r2scan+rvv10 (spin) | 500 | Ag2Ce2Cr4O16 | 13.032 | 61 | −51008.66117 | −0.005 | 0.0013 |
| Our DFT code | r2scan+rvv10 (spin) | 500 | Ag2Ce2Cr4O16 | 13.033 | 61 | −51008.66126 | −0.002 | 0.0023 |
| Our DFT code | r2scan+rvv10 (spin) | 500 | Ag2Ce2Cr4O16 | 12.992 | 61 | −51008.50118 | −0.077 | 0.0009 |
| Our DFT code | r2scan+rvv10 (spin) | 500 | Ag2Ce2Cr4O16 | 12.954 | 61 | −51008.50582 | −0.004 | 0.0013 |
| Our DFT code | r2scan+rvv10 (spin) | 500 | Ag2Ce2Cr4O16 | 12.911 | 61 | −51008.50625 | 0.121 | 0.0007 |
| Our DFT code | r2scan+rvv10 (spin) | 500 | Ag2Ce2Cr4O16 | 12.940 | 61 | −51008.50807 | −0.003 | 0.0007 |
| Our DFT code | r2scan+rvv10 (spin) | 500 | Ag2Ce2Cr4O16 | 12.937 | 61 | −51008.50820 | −0.001 | 0.0009 |
| Our DFT code | r2scan+rvv10 (spin) | 500 | Ag2Ce2Cr4O16 | 12.936 | 61 | −51008.50822 | 0.002 | 0.0016 |
| Our DFT code | r2scan+rvv10 (spin) | 500 | Ag2Ce2Cr4O16 | 13.023 | 61 | −51008.62537 | −0.001 | 0.0007 |
| Our DFT code | r2scan+rvv10 (spin) | 500 | Ag2Ce2Cr4O16 | 13.002 | 61 | −51008.54350 | −0.024 | 0.0009 |
| Our DFT code | r2scan+rvv10 (spin) | 500 | Ag2Ce2Cr4O16 | 12.992 | 61 | −51008.54354 | −0.000 | 0.0014 |
